# A search under pressure: Lu2Cr3I12F3

DFT here is VASP in r²SCAN+rVV10.

S699 at 5 GPa, as DFT relaxed it:
P-1; a 6.599, b 11.503, c 14.407, α 82.0, β 85.7, γ 89.7
Lu 2i 0.338 0.337 0.025
Lu 2i 0.160 0.847 0.971
Cr 2i 0.212 0.212 0.729
Cr 2i 0.714 0.713 0.724
Cr 2i 0.250 0.248 0.501
I 2i 0.927 0.934 0.386
I 2i 0.931 0.606 0.390
I 2i 0.942 0.267 0.388
I 2i 0.427 0.430 0.389
I 2i 0.632 0.626 0.182
I 2i 0.433 0.105 0.389
I 2i 0.442 0.771 0.389
I 2i 0.627 0.964 0.161
I 2i 0.346 0.692 0.825
I 2i 0.160 0.127 0.172
I 2i 0.146 0.800 0.178
I 2i 0.135 0.471 0.167
F 2i 0.537 0.197 0.998
F 2i 0.971 0.695 0.001
F 1e 0.500 0.500 0.000
F 1a 0.000 0.000 0.000
Lu has 7 I/F at 2.12–3.15 Å; Cr has 6 I at 2.63–2.73 Å.

VASP's OSZICAR for S699 at 5 GPa, and the stress from its OUTCAR, to which the script adds a correction for the finite basis (the Pulay stress):
       N       E                     dE             d eps       ncg     rms          rms(c)
DAV:   1     0.950009464856E+04    0.95001E+04   -0.11906E+05 19668   0.367E+03
DAV:   2     0.317727351873E+04   -0.63228E+04   -0.55661E+04 15216   0.154E+03
DAV:   3     0.840581232080E+02   -0.30932E+04   -0.29424E+04 18848   0.756E+02
DAV:   4    -0.773564679846E+03   -0.85762E+03   -0.79433E+03 22604   0.420E+02
DAV:   5    -0.972760869389E+03   -0.19920E+03   -0.18882E+03 22864   0.252E+02
DAV:   6    -0.100588757414E+04   -0.33127E+02   -0.31934E+02 23152   0.811E+01    0.537E+01
DAV:   7    -0.900982501055E+03    0.10491E+03   -0.15918E+02 21576   0.950E+01    0.320E+01
DAV:   8    -0.904383594928E+03   -0.34011E+01   -0.40771E+01 23032   0.341E+01    0.231E+01
DAV:   9    -0.905413861497E+03   -0.10303E+01   -0.14849E+01 22760   0.318E+01    0.136E+01
DAV:  10    -0.906191833990E+03   -0.77797E+00   -0.10060E+01 22656   0.201E+01    0.776E+00
DAV:  11    -0.906267890828E+03   -0.76057E-01   -0.21518E+00 20912   0.122E+01    0.516E+00
DAV:  12    -0.906223944943E+03    0.43946E-01   -0.16233E+00 21232   0.127E+01    0.207E+00
DAV:  13    -0.906360973553E+03   -0.13703E+00   -0.14556E+00 20768   0.700E+00    0.167E+00
DAV:  14    -0.906378905885E+03   -0.17932E-01   -0.39787E-01 22128   0.325E+00    0.168E+00
DAV:  15    -0.906410129762E+03   -0.31224E-01   -0.11252E-01 22000   0.204E+00    0.206E+00
DAV:  16    -0.906373851759E+03    0.36278E-01   -0.53714E-02 18080   0.383E+00    0.119E+00
DAV:  17    -0.906390885112E+03   -0.17033E-01   -0.25215E-01 17600   0.330E+00    0.117E+00
DAV:  18    -0.906388270054E+03    0.26151E-02   -0.16218E-01 18600   0.280E+00    0.110E+00
DAV:  19    -0.906375158704E+03    0.13111E-01   -0.32100E-02 17288   0.152E+00    0.586E-01
DAV:  20    -0.906376300247E+03   -0.11415E-02   -0.52377E-02 20728   0.126E+00    0.367E-01
DAV:  21    -0.906378146303E+03   -0.18461E-02   -0.29283E-02 19240   0.808E-01    0.297E-01
DAV:  22    -0.906379511586E+03   -0.13653E-02   -0.36405E-03 18088   0.715E-01    0.371E-01
DAV:  23    -0.906377185939E+03    0.23256E-02   -0.22475E-03 15768   0.533E-01    0.211E-01
DAV:  24    -0.906376940052E+03    0.24589E-03   -0.92449E-03 16232   0.554E-01    0.963E-02
DAV:  25    -0.906377133374E+03   -0.19332E-03   -0.39434E-03 18256   0.320E-01    0.937E-02
DAV:  26    -0.906377104831E+03    0.28544E-04   -0.10299E-03 18576   0.138E-01    0.675E-02
DAV:  27    -0.906377078900E+03    0.25931E-04   -0.23429E-04 13912   0.857E-02    0.500E-02
DAV:  28    -0.906376975159E+03    0.10374E-03   -0.11459E-04 11736   0.105E-01    0.383E-02
DAV:  29    -0.906376850760E+03    0.12440E-03   -0.11109E-04 11704   0.121E-01    0.151E-02
DAV:  30    -0.906376857662E+03   -0.69024E-05   -0.21895E-05  9320   0.621E-02
   1 F= -.90637686E+03 E0= -.90637686E+03  d E =-.183809E-32  mag=    18.0000
  in kB      48.00677    40.29086    47.79680     0.02213    -0.00296    -0.05590
  external pressure =       45.36 kB  Pullay stress =        0.00 kB

P1 at 5 GPa, as DFT relaxed it:
P1; a 6.564, b 6.634, c 14.046, α 81.4, β 86.3, γ 60.4
Lu 0.183 0.528 0.995
Lu 0.510 0.871 0.996
Cr 0.199 0.365 0.493
Cr 0.200 0.289 0.724
Cr 0.192 0.443 0.262
I 0.533 0.252 0.836
I 0.195 0.921 0.828
I 0.862 0.587 0.827
I 0.176 0.823 0.158
I 0.534 0.147 0.156
I 0.854 0.467 0.157
I 0.203 0.651 0.608
I 0.870 0.328 0.606
I 0.527 0.003 0.608
I 0.196 0.078 0.379
I 0.524 0.404 0.379
I 0.869 0.729 0.379
F 0.198 0.197 0.996
F 0.495 0.559 0.994
F 0.850 0.842 0.994
Lu has 9 I/F at 2.12–3.29 Å; Cr has 6 I at 2.66–2.70 Å.

VASP's OSZICAR for P1 at 5 GPa, and the stress from its OUTCAR, to which the script adds a correction for the finite basis (the Pulay stress):
       N       E                     dE             d eps       ncg     rms          rms(c)
DAV:   1     0.343840234938E+04    0.34384E+04   -0.75538E+04 16720   0.363E+03
DAV:   2     0.824015595150E+03   -0.26144E+04   -0.23547E+04 13976   0.138E+03
DAV:   3    -0.230492207253E+03   -0.10545E+04   -0.98670E+03 17684   0.625E+02
DAV:   4    -0.470134449910E+03   -0.23964E+03   -0.22745E+03 19536   0.294E+02
DAV:   5    -0.501722919903E+03   -0.31588E+02   -0.30398E+02 19744   0.108E+02
DAV:   6    -0.506267469430E+03   -0.45445E+01   -0.43902E+01 19776   0.458E+01    0.372E+01
DAV:   7    -0.451291981290E+03    0.54975E+02   -0.61465E+01 18024   0.863E+01    0.226E+01
DAV:   8    -0.452319657754E+03   -0.10277E+01   -0.12456E+01 19352   0.293E+01    0.170E+01
DAV:   9    -0.452587580423E+03   -0.26792E+00   -0.48418E+00 19528   0.241E+01    0.959E+00
DAV:  10    -0.452838446238E+03   -0.25087E+00   -0.34418E+00 19088   0.193E+01    0.501E+00
DAV:  11    -0.452836766730E+03    0.16795E-02   -0.84330E-01 17064   0.123E+01    0.296E+00
DAV:  12    -0.452830644058E+03    0.61227E-02   -0.10040E+00 18304   0.105E+01    0.124E+00
DAV:  13    -0.452845414978E+03   -0.14771E-01   -0.27940E-01 17000   0.618E+00    0.704E-01
DAV:  14    -0.452855313499E+03   -0.98985E-02   -0.11692E-01 19360   0.151E+00    0.658E-01
DAV:  15    -0.452856759415E+03   -0.14459E-02   -0.16750E-02 19072   0.859E-01    0.566E-01
DAV:  16    -0.452855901586E+03    0.85783E-03   -0.68177E-03 16064   0.176E+00    0.161E-01
DAV:  17    -0.452855897224E+03    0.43625E-05   -0.27350E-03 15856   0.800E-01    0.101E-01
DAV:  18    -0.452855966771E+03   -0.69547E-04   -0.18238E-03 18928   0.335E-01    0.803E-02
DAV:  19    -0.452855943115E+03    0.23656E-04   -0.73468E-04 17280   0.185E-01    0.499E-02
DAV:  20    -0.452855879804E+03    0.63311E-04   -0.71576E-05 13336   0.123E-01    0.258E-02
DAV:  21    -0.452855825398E+03    0.54406E-04   -0.60945E-05 14032   0.126E-01    0.897E-03
DAV:  22    -0.452855833163E+03   -0.77653E-05   -0.61933E-05 12584   0.651E-02    0.703E-03
DAV:  23    -0.452855829981E+03    0.31823E-05   -0.26481E-05  9696   0.410E-02
   1 F= -.45285583E+03 E0= -.45285583E+03  d E =-.773418E-50  mag=     9.0000
  in kB      47.46235    47.48155    47.44189     0.00539     0.00191     0.00673
  external pressure =       47.46 kB  Pullay stress =        0.00 kB

S793 at 5 GPa, as DFT relaxed it:
P1; a 6.588, b 11.580, c 14.382, α 97.5, β 94.7, γ 90.2
Lu 0.776 0.998 0.970
Lu 0.609 0.506 0.024
Lu 0.278 0.185 0.969
Lu 0.108 0.694 0.020
Cr 0.662 0.224 0.268
Cr 0.163 0.726 0.271
Cr 0.235 0.801 0.723
Cr 0.735 0.302 0.723
Cr 0.202 0.764 0.497
Cr 0.701 0.264 0.496
I 0.885 0.123 0.609
I 0.880 0.444 0.608
I 0.890 0.785 0.605
I 0.381 0.621 0.609
I 0.025 0.907 0.384
I 0.018 0.583 0.386
I 0.009 0.247 0.385
I 0.524 0.408 0.382
I 0.062 0.649 0.814
I 0.387 0.943 0.609
I 0.390 0.281 0.606
I 0.072 0.333 0.838
I 0.820 0.362 0.156
I 0.521 0.082 0.386
I 0.508 0.744 0.384
I 0.793 0.712 0.170
I 0.583 0.146 0.821
I 0.564 0.483 0.816
I 0.081 0.989 0.820
I 0.571 0.807 0.838
I 0.313 0.873 0.162
I 0.289 0.532 0.169
I 0.813 0.032 0.177
I 0.299 0.205 0.176
F 0.976 0.145 0.997
F 0.413 0.644 0.994
F 0.472 0.044 0.997
F 0.941 0.846 0.995
F 0.433 0.348 0.996
F 0.911 0.545 0.994
Lu has 7 I/F at 2.12–3.18 Å; Cr has 6 I at 2.63–2.73 Å.

VASP's OSZICAR for S793 at 5 GPa, and the stress from its OUTCAR, to which the script adds a correction for the finite basis (the Pulay stress):
       N       E                     dE             d eps       ncg     rms          rms(c)
DAV:   1     0.690223184904E+04    0.69022E+04   -0.14692E+05 20625   0.350E+03
DAV:   2     0.175139830336E+04   -0.51508E+04   -0.45335E+04 16155   0.136E+03
DAV:   3    -0.414308229444E+03   -0.21657E+04   -0.20101E+04 21330   0.617E+02
DAV:   4    -0.936715298428E+03   -0.52241E+03   -0.49741E+03 24300   0.314E+02
DAV:   5    -0.100389736206E+04   -0.67182E+02   -0.65003E+02 24330   0.114E+02
DAV:   6    -0.101284913176E+04   -0.89518E+01   -0.87134E+01 24480   0.484E+01    0.519E+01
DAV:   7    -0.903269563536E+03    0.10958E+03   -0.11195E+02 22215   0.844E+01    0.313E+01
DAV:   8    -0.905290527122E+03   -0.20210E+01   -0.24989E+01 23535   0.297E+01    0.238E+01
DAV:   9    -0.905999843977E+03   -0.70932E+00   -0.93190E+00 24075   0.251E+01    0.134E+01
DAV:  10    -0.906481407610E+03   -0.48156E+00   -0.67783E+00 24450   0.190E+01    0.705E+00
DAV:  11    -0.906453484587E+03    0.27923E-01   -0.14428E+00 21255   0.108E+01    0.423E+00
DAV:  12    -0.906420148542E+03    0.33336E-01   -0.14731E+00 22320   0.104E+01    0.184E+00
DAV:  13    -0.906483436878E+03   -0.63288E-01   -0.79463E-01 21480   0.579E+00    0.124E+00
DAV:  14    -0.906488142866E+03   -0.47060E-02   -0.13842E-01 23205   0.186E+00    0.107E+00
DAV:  15    -0.906489692175E+03   -0.15493E-02   -0.46842E-02 23670   0.123E+00    0.668E-01
DAV:  16    -0.906489368785E+03    0.32339E-03   -0.13984E-02 21150   0.112E+00    0.335E-01
DAV:  17    -0.906488177519E+03    0.11913E-02   -0.68482E-03 19635   0.799E-01    0.184E-01
DAV:  18    -0.906488655758E+03   -0.47824E-03   -0.74273E-03 23340   0.266E-01    0.173E-01
DAV:  19    -0.906488457668E+03    0.19809E-03   -0.84404E-04 18765   0.270E-01    0.125E-01
DAV:  20    -0.906488574511E+03   -0.11684E-03   -0.13814E-03 21195   0.159E-01    0.137E-01
DAV:  21    -0.906488400141E+03    0.17437E-03   -0.48999E-04 22275   0.163E-01    0.150E-01
DAV:  22    -0.906488145170E+03    0.25497E-03   -0.23298E-04 15930   0.142E-01    0.106E-01
DAV:  23    -0.906488068705E+03    0.76465E-04   -0.22644E-04 16650   0.526E-02    0.776E-02
DAV:  24    -0.906488031828E+03    0.36877E-04   -0.45150E-05 12825   0.421E-02    0.608E-02
DAV:  25    -0.906487990230E+03    0.41598E-04   -0.43265E-05 12885   0.479E-02    0.380E-02
DAV:  26    -0.906487975286E+03    0.14945E-04   -0.10106E-04 15210   0.467E-02    0.138E-02
DAV:  27    -0.906487975756E+03   -0.47060E-06   -0.35743E-05 10515   0.309E-02
   1 F= -.90648798E+03 E0= -.90648798E+03  d E =-.612060E-11  mag=    18.0000
  in kB      46.89005    39.97946    46.63244     0.02466     0.05606     0.12396
  external pressure =       44.50 kB  Pullay stress =        0.00 kB

S1 at 5 GPa, as DFT relaxed it:
C2/m; a 27.139, b 11.325, c 7.381, α 90.0, β 102.3, γ 90.0
Lu 8j 0.778 0.330 0.849
Cr 8j 0.601 0.334 0.330
Cr 4h 0.000 0.334 0.500
I 4i 0.787 0.500 0.166
I 8j 0.899 0.331 0.417
I 8j 0.701 0.661 0.435
I 4i 0.601 0.500 0.588
I 4i 0.606 0.500 0.077
I 8j 0.999 0.170 0.756
I 4i 0.501 0.000 0.756
I 8j 0.610 0.835 0.085
F 4i 0.778 0.500 0.724
F 8j 0.708 0.295 0.923
Lu has 7 I/F at 2.12–3.32 Å; Cr has 6 I at 2.64–2.68 Å.

VASP's OSZICAR for S1 at 5 GPa, and the stress from its OUTCAR, to which the script adds a correction for the finite basis (the Pulay stress):
       N       E                     dE             d eps       ncg     rms          rms(c)
DAV:   1     0.952928134109E+04    0.95293E+04   -0.11918E+05 16344   0.364E+03
DAV:   2     0.326354505049E+04   -0.62657E+04   -0.54883E+04 12480   0.154E+03
DAV:   3     0.107889158911E+03   -0.31557E+04   -0.30083E+04 15632   0.761E+02
DAV:   4    -0.766401681678E+03   -0.87429E+03   -0.81106E+03 18822   0.423E+02
DAV:   5    -0.970184063414E+03   -0.20378E+03   -0.19256E+03 19240   0.256E+02
DAV:   6    -0.100406722317E+04   -0.33883E+02   -0.32638E+02 19312   0.808E+01    0.527E+01
DAV:   7    -0.901408570272E+03    0.10266E+03   -0.15631E+02 17800   0.936E+01    0.317E+01
DAV:   8    -0.904218086766E+03   -0.28095E+01   -0.43692E+01 19152   0.363E+01    0.230E+01
DAV:   9    -0.905183136817E+03   -0.96505E+00   -0.16071E+01 18792   0.358E+01    0.139E+01
DAV:  10    -0.906019812490E+03   -0.83668E+00   -0.10857E+01 19264   0.205E+01    0.779E+00
DAV:  11    -0.906094845555E+03   -0.75033E-01   -0.29995E+00 17360   0.127E+01    0.527E+00
DAV:  12    -0.906080165211E+03    0.14680E-01   -0.24849E+00 17480   0.144E+01    0.228E+00
DAV:  13    -0.906214530014E+03   -0.13436E+00   -0.16882E+00 17400   0.780E+00    0.192E+00
DAV:  14    -0.906214788631E+03   -0.25862E-03   -0.33067E-01 18712   0.281E+00    0.173E+00
DAV:  15    -0.906224099648E+03   -0.93110E-02   -0.12906E-01 18728   0.153E+00    0.165E+00
DAV:  16    -0.906238651799E+03   -0.14552E-01   -0.17029E-02 18464   0.979E-01    0.210E+00
DAV:  17    -0.906202268831E+03    0.36383E-01   -0.99797E-02 15496   0.361E+00    0.372E-01
DAV:  18    -0.906216462493E+03   -0.14194E-01   -0.14858E-01 16928   0.123E+00    0.644E-01
DAV:  19    -0.906214505990E+03    0.19565E-02   -0.12561E-02 18408   0.660E-01    0.551E-01
DAV:  20    -0.906213390773E+03    0.11152E-02   -0.52672E-03 17304   0.254E-01    0.450E-01
DAV:  21    -0.906209959533E+03    0.34312E-02   -0.49947E-03 14648   0.642E-01    0.232E-01
DAV:  22    -0.906210155061E+03   -0.19553E-03   -0.15958E-02 16192   0.107E+00    0.244E-01
DAV:  23    -0.906211574534E+03   -0.14195E-02   -0.20452E-02 15320   0.508E-01    0.336E-01
DAV:  24    -0.906212108166E+03   -0.53363E-03   -0.79583E-03 15256   0.270E-01    0.375E-01
DAV:  25    -0.906211318908E+03    0.78926E-03   -0.39679E-04 12056   0.215E-01    0.317E-01
DAV:  26    -0.906210176181E+03    0.11427E-02   -0.16719E-03 13856   0.286E-01    0.201E-01
DAV:  27    -0.906210171637E+03    0.45445E-05   -0.31707E-03 14960   0.159E-01    0.116E-01
DAV:  28    -0.906210043683E+03    0.12795E-03   -0.28532E-04 13240   0.122E-01    0.824E-02
DAV:  29    -0.906210124277E+03   -0.80594E-04   -0.34335E-04  9336   0.130E-01    0.724E-02
DAV:  30    -0.906210154181E+03   -0.29903E-04   -0.11949E-04  9200   0.395E-02    0.574E-02
DAV:  31    -0.906210164428E+03   -0.10247E-04   -0.19636E-05  7800   0.521E-02
   1 F= -.90621016E+03 E0= -.90621016E+03  d E =-.184182E-75  mag=    18.0000
  in kB      49.25022    48.50341    47.17904    -0.00000    -0.00000     0.20665
  external pressure =       48.31 kB  Pullay stress =        0.00 kB

LuI3 at 5 GPa, as DFT relaxed it:
Cmcm; a 3.974, b 12.990, c 9.507, α 90.0, β 90.0, γ 90.0
Lu 4c 0.000 0.256 0.250
I 8f 0.000 0.359 0.566
I 4c 0.500 0.424 0.250
Lu has 8 I at 2.95–3.28 Å.

VASP's OSZICAR for LuI3 at 5 GPa, and the stress from its OUTCAR, to which the script adds a correction for the finite basis (the Pulay stress):
       N       E                     dE             d eps       ncg     rms          rms(c)
DAV:   1    -0.231756073130E+03   -0.23176E+03   -0.24026E+00  4092   0.114E+01    0.289E+00
DAV:   2    -0.231751981596E+03    0.40915E-02   -0.18288E-01  4696   0.420E+00    0.203E+00
DAV:   3    -0.231755648726E+03   -0.36671E-02   -0.37154E-02  4600   0.166E+00    0.481E-01
DAV:   4    -0.231756140154E+03   -0.49143E-03   -0.83102E-03  4656   0.973E-01    0.214E-01
DAV:   5    -0.231756219810E+03   -0.79656E-04   -0.79408E-04  4256   0.155E-01    0.168E-01
DAV:   6    -0.231756357186E+03   -0.13738E-03   -0.85230E-05  4440   0.966E-02    0.403E-02
DAV:   7    -0.231756402976E+03   -0.45790E-04   -0.67344E-06  3320   0.339E-02    0.779E-03
DAV:   8    -0.231756411391E+03   -0.84147E-05   -0.31434E-06  2280   0.920E-03    0.368E-03
DAV:   9    -0.231756416443E+03   -0.50523E-05   -0.34518E-07  1868   0.621E-03    0.106E-03
DAV:  10    -0.231756418010E+03   -0.15670E-05   -0.29733E-07  1860   0.472E-03
   1 F= -.23175642E+03 E0= -.23175642E+03  d E =-.127069E-15
  in kB      48.87543    49.13740    49.10892     0.00000     0.00000     0.00000
  external pressure =       49.04 kB  Pullay stress =        0.00 kB

LuF3 at 5 GPa, as DFT relaxed it:
Pnma; a 6.192, b 6.672, c 4.246, α 90.0, β 90.0, γ 90.0
Lu 4c 0.129 0.250 0.935
F 8d 0.668 0.938 0.383
F 4c 0.022 0.750 0.586
Lu has 9 F at 2.23–2.40 Å.

VASP's OSZICAR for LuF3 at 5 GPa, and the stress from its OUTCAR, to which the script adds a correction for the finite basis (the Pulay stress):
       N       E                     dE             d eps       ncg     rms          rms(c)
DAV:   1    -0.253951030428E+03   -0.25395E+03   -0.30747E+00 14184   0.307E+01    0.256E+00
DAV:   2    -0.253843950934E+03    0.10708E+00   -0.79736E-01 12560   0.109E+01    0.111E+00
DAV:   3    -0.253876276275E+03   -0.32325E-01   -0.66004E-01 12176   0.492E+00    0.795E-01
DAV:   4    -0.253870506468E+03    0.57698E-02   -0.42715E-02 13376   0.149E+00    0.372E-01
DAV:   5    -0.253871941167E+03   -0.14347E-02   -0.34852E-03 12440   0.171E+00    0.202E-01
DAV:   6    -0.253871492386E+03    0.44878E-03   -0.44371E-03 13776   0.904E-01    0.569E-02
DAV:   7    -0.253871741474E+03   -0.24909E-03   -0.27115E-03 11240   0.217E-01    0.472E-02
DAV:   8    -0.253871764541E+03   -0.23067E-04   -0.21348E-04 13880   0.720E-02    0.266E-02
DAV:   9    -0.253871790448E+03   -0.25907E-04   -0.53356E-05 10872   0.854E-02    0.642E-03
DAV:  10    -0.253871785358E+03    0.50901E-05   -0.26207E-05  8176   0.304E-02    0.114E-02
DAV:  11    -0.253871785877E+03   -0.51915E-06   -0.35153E-06  5048   0.209E-02
   1 F= -.25387179E+03 E0= -.25387179E+03  d E =-.166236E-16
  in kB      46.30373    46.30725    46.11966     0.00000     0.00000     0.00000
  external pressure =       46.24 kB  Pullay stress =        0.00 kB

CrI3 at 5 GPa, as DFT relaxed it:
R-3; a 6.608, b 6.608, c 18.435, α 90.0, β 90.0, γ 120.0
Cr 6c 0.000 0.000 0.166
I 18f 0.670 0.664 0.083
Cr has 6 I at 2.68 Å.

VASP's OSZICAR for CrI3 at 5 GPa, and the stress from its OUTCAR, to which the script adds a correction for the finite basis (the Pulay stress):
       N       E                     dE             d eps       ncg     rms          rms(c)
DAV:   1     0.774413129964E+03    0.77441E+03   -0.33498E+04 10200   0.159E+03
DAV:   2    -0.869857010353E+02   -0.86140E+03   -0.81965E+03 14336   0.768E+02
DAV:   3    -0.201074061133E+03   -0.11409E+03   -0.11030E+03 14472   0.256E+02
DAV:   4    -0.207193450249E+03   -0.61194E+01   -0.59557E+01 14240   0.615E+01
DAV:   5    -0.207449925062E+03   -0.25647E+00   -0.25364E+00 14312   0.194E+01
DAV:   6    -0.207467338892E+03   -0.17414E-01   -0.17345E-01 14392   0.344E+00    0.252E+01
DAV:   7    -0.182665941944E+03    0.24801E+02   -0.27593E+01 13616   0.103E+02    0.145E+01
DAV:   8    -0.183388132342E+03   -0.72219E+00   -0.33051E+00 14352   0.288E+01    0.115E+01
DAV:   9    -0.183646172370E+03   -0.25804E+00   -0.49980E-01 13464   0.210E+01    0.675E+00
DAV:  10    -0.183559771934E+03    0.86400E-01   -0.54122E-01 14696   0.172E+01    0.203E+00
DAV:  11    -0.183632025147E+03   -0.72253E-01   -0.87810E-02 13520   0.468E+00    0.123E+00
DAV:  12    -0.183639427378E+03   -0.74022E-02   -0.37075E-02 14688   0.551E+00    0.526E-01
DAV:  13    -0.183639719733E+03   -0.29235E-03   -0.52076E-03 13368   0.129E+00    0.288E-01
DAV:  14    -0.183639286985E+03    0.43275E-03   -0.16519E-03 14472   0.622E-01    0.108E-01
DAV:  15    -0.183639260197E+03    0.26788E-04   -0.34255E-04 13024   0.186E-01    0.546E-02
DAV:  16    -0.183639269653E+03   -0.94557E-05   -0.40459E-05 12448   0.874E-02    0.343E-02
DAV:  17    -0.183639262520E+03    0.71330E-05   -0.71126E-06  6840   0.319E-02    0.150E-02
DAV:  18    -0.183639268312E+03   -0.57925E-05   -0.26629E-06  6400   0.428E-02    0.802E-03
DAV:  19    -0.183639267889E+03    0.42346E-06   -0.20052E-06  5472   0.343E-02
   1 F= -.18363927E+03 E0= -.18363927E+03  d E =-.381292E-11  mag=     6.0000
  in kB      46.42105    46.42105    46.41728    -0.00004    -0.00000    -0.00000
  external pressure =       46.42 kB  Pullay stress =        0.00 kB
